# A search for the first reaction for F1-1: ErCrInO5

Its self-consistent runs, the preliminary ones and those for corrections included. Energies and band edges depend on the cutoff and k-points, and different programs and functionals share no zero
| Program | Functional | Cutoff (eV) | Cell | Å³/atom | k-points | Energy (eV) | Pressure (GPa) | Largest force (eV/Å) |
| --- | --- | --- | --- | --- | --- | --- | --- | --- |
| VASP | r2scan+rvv10 (spin) | 500 | In16O24 | 13.093 | 4 | −570.43758 |  | 0.0326 |
| VASP | r2scan+rvv10 | 600 | In16O24 | 13.003 | 3 | −570.41631 | 0.024 | 0.0049 |
| VASP | r2scan+rvv10 | 600 | In16O24 | 13.003 | 8 | −570.43170 | 0.063 | 0.0039 |
| VASP | r2scan+rvv10 (spin, 4f in the core) | 500 | Er4Cr4O14 | 10.972 | 4 | −348.69505 |  | 0.2325 |
| VASP | r2scan+rvv10 (spin, 4f in the core) | 600 | Er4Cr4O14 | 10.832 | 4 | −348.82503 | 0.061 | 0.0129 |
| VASP | r2scan+rvv10 (4f in the core) | 500 | Er4Cr4O14 | 10.832 | 8 | −343.47615 |  | 0.4361 |
| VASP | r2scan+rvv10 (spin, 4f in the core) | 500 | Er4Cr4O14 | 10.832 | 8 | −348.72397 |  | 0.0287 |
| VASP | r2scan+rvv10 (spin, 4f in the core) | 500 | Er4Cr4O14 | 10.832 | 13 | −348.20006 |  | 0.1781 |
| VASP | r2scan+rvv10 (spin, 4f in the core) | 500 | Er4Cr4O14 | 12.361 | 8 | −346.14394 |  | 0.2196 |
| VASP | r2scan+rvv10 (spin, 4f in the core) | 500 | Er4Cr4O14 | 12.361 | 13 | −345.67399 |  | 0.4276 |
| VASP | r2scan+rvv10 (spin, 4f in the core) | 600 | Er4Cr4O14 | 10.832 | 16 | −348.80153 | 0.138 | 0.0187 |
| VASP | r2scan+rvv10 | 600 | O1H2 | 650.000 | 1 | −15.06425 | −0.002 | 0.0013 |
| VASP | r2scan+rvv10 | 600 | O1H2 | 650.000 | 1 | −15.06427 | −0.002 | 0.0012 |
| VASP | r2scan+rvv10 (spin) | 500 | H24O12 | 7.553 | 6 | −189.25167 |  | 0.1471 |
| VASP | r2scan+rvv10 | 600 | H24O12 | 7.623 | 6 | −189.36414 | 0.038 | 0.0126 |
| VASP | r2scan+rvv10 | 600 | H24O12 | 7.623 | 16 | −189.36338 | −0.244 | 0.0133 |
| VASP | r2scan+rvv10 (spin) | 500 | H24O12 | 7.799 | 6 | −189.14530 |  | 0.1302 |
| VASP | r2scan+rvv10 | 600 | H24O12 | 7.701 | 6 | −189.29033 | 0.054 | 0.0072 |
| VASP | r2scan+rvv10 | 600 | H24O12 | 7.701 | 18 | −189.29000 | −0.189 | 0.0077 |
| VASP | r2scan+rvv10 (spin) | 500 | H8O4 | 6.227 | 12 | −63.04217 |  | 0.1829 |
| VASP | r2scan+rvv10 | 600 | H8O4 | 6.064 | 12 | −63.09340 | 0.126 | 0.0226 |
| VASP | r2scan+rvv10 | 600 | H8O4 | 6.064 | 40 | −63.09294 | −0.169 | 0.0225 |
| VASP | r2scan+rvv10 (spin) | 500 | In2H2O4 | 9.994 | 18 | −87.36744 |  | 0.1048 |
| VASP | r2scan+rvv10 | 600 | In2H2O4 | 9.930 | 16 | −87.36784 | 0.122 | 0.0065 |
| VASP | r2scan+rvv10 | 600 | In2H2O4 | 9.930 | 54 | −87.36928 | 0.015 | 0.0069 |
| VASP | r2scan+rvv10 (spin, 4f in the core) | 500 | Er2Cr2O6 | 11.225 | 10 | −166.78318 |  | 0.6655 |
| VASP | r2scan+rvv10 (spin, 4f in the core) | 600 | Er2Cr2O6 | 10.680 | 6 | −167.21191 | −0.030 | 0.0033 |
| VASP | r2scan+rvv10 (spin, 4f in the core) | 600 | Er2Cr2O6 | 10.680 | 6 | −167.21218 | 0.023 | 0.0019 |
| VASP | r2scan+rvv10 (4f in the core) | 500 | Er2Cr2O6 | 10.680 | 10 | −162.84356 |  | 0.3252 |
| VASP | r2scan+rvv10 (spin, 4f in the core) | 500 | Er2Cr2O6 | 10.680 | 10 | −167.18269 |  | 0.0101 |
| VASP | r2scan+rvv10 (spin, 4f in the core) | 500 | Er2Cr2O6 | 10.680 | 10 | −167.29046 |  | 0.0760 |
| VASP | r2scan+rvv10 (spin, 4f in the core) | 500 | Er4Cr4O12 | 10.680 | 16 | −334.44068 |  | 0.1116 |
| VASP | r2scan+rvv10 (spin, 4f in the core) | 500 | Er2Cr2O6 | 10.680 | 13 | −167.18131 |  | 0.0096 |
| VASP | r2scan+rvv10 (spin, 4f in the core) | 500 | Er4Cr4O12 | 10.680 | 16 | −334.51195 |  | 0.0989 |
| VASP | r2scan+rvv10 (spin, 4f in the core) | 500 | Er4Cr4O12 | 10.680 | 5 | −334.47921 |  | 0.1431 |
| VASP | r2scan+rvv10 (spin, 4f in the core) | 600 | Er2Cr2O6 | 10.680 | 32 | −167.32295 | −0.768 | 0.0903 |
| VASP | r2scan+rvv10 (spin, 4f in the core) | 500 | Er8Cr8H8O40 | 12.127 | 6 | −815.64661 |  | 0.9279 |
| VASP | r2scan+rvv10 (4f in the core) | 600 | Er8Cr8H8O40 | 11.375 | 4 | −816.87711 | 0.015 | 0.0196 |
| VASP | r2scan+rvv10 (4f in the core) | 600 | Er8Cr8H8O40 | 11.375 | 15 | −816.87935 | 0.024 | 0.0204 |
| VASP | r2scan+rvv10 (spin) | 500 | Cr2O4 | 9.446 | 15 | −69.44684 |  | 0.5802 |
| VASP | r2scan+rvv10 (spin) | 600 | Cr2O4 | 9.347 | 24 | −69.55404 | 0.159 | 0.0104 |
| VASP | r2scan+rvv10 | 500 | Cr2O4 | 9.347 | 36 | −67.06452 |  | 0.4744 |
| VASP | r2scan+rvv10 (spin) | 500 | Cr2O4 | 9.347 | 36 | −69.50842 |  | 0.0402 |
| VASP | r2scan+rvv10 (spin) | 500 | Cr2O4 | 9.347 | 36 | −69.07031 |  | 0.0188 |
| VASP | r2scan+rvv10 (spin) | 500 | Cr4O8 | 9.347 | 27 | −138.33828 |  | 0.5509 |
| VASP | r2scan+rvv10 (spin) | 500 | Cr2O4 | 9.347 | 36 | −69.50250 |  | 0.0164 |
| VASP | r2scan+rvv10 (spin) | 500 | Cr4O8 | 9.347 | 28 | −138.38355 |  | 0.1851 |
| VASP | r2scan+rvv10 (spin) | 500 | Cr4O8 | 9.347 | 20 | −138.32255 |  | 0.5490 |
| VASP | r2scan+rvv10 (spin) | 500 | Cr2O4 | 10.667 | 33 | −68.79815 |  | 0.2759 |
| VASP | r2scan+rvv10 (spin) | 500 | Cr2O4 | 10.667 | 33 | −68.33418 |  | 0.6253 |
| VASP | r2scan+rvv10 (spin) | 500 | Cr4O8 | 10.667 | 18 | −136.88035 |  | 0.5672 |
| VASP | r2scan+rvv10 (spin) | 600 | Cr4O8 | 9.328 | 15 | −138.52764 | 0.010 | 0.0084 |
| VASP | r2scan+rvv10 (spin) | 600 | Cr2O4 | 9.347 | 90 | −69.55144 | 0.164 | 0.0389 |
| VASP | r2scan+rvv10 (spin) | 600 | Cr4O8 | 9.328 | 50 | −138.52606 | 0.024 | 0.0125 |
| VASP | r2scan+rvv10 (spin, 4f in the core) | 500 | Er2H2O4 | 10.680 | 22 | −120.87748 |  | 0.1699 |
| VASP | r2scan+rvv10 (4f in the core) | 600 | Er2H2O4 | 10.478 | 14 | −120.89635 | 0.061 | 0.0150 |
| VASP | r2scan+rvv10 (4f in the core) | 600 | Er2H2O4 | 10.478 | 74 | −120.89704 | 0.061 | 0.0159 |
| VASP | r2scan+rvv10 (spin) | 500 | Cr3In2O8 | 11.151 | 14 | −168.41587 |  | 0.1242 |
| VASP | r2scan+rvv10 (spin) | 600 | Cr3In2O8 | 11.052 | 20 | −168.47725 | −0.006 | 0.0358 |
| VASP | r2scan+rvv10 | 500 | Cr3In2O8 | 11.052 | 33 | −162.71373 |  | 0.6544 |
| VASP | r2scan+rvv10 (spin) | 500 | Cr3In2O8 | 11.052 | 33 | −168.42776 |  | 0.0347 |
| VASP | r2scan+rvv10 (spin) | 500 | Cr3In2O8 | 11.052 | 33 | −168.44369 |  | 0.2898 |
| VASP | r2scan+rvv10 (spin) | 500 | Cr3In2O8 | 11.052 | 33 | −168.22498 |  | 0.3503 |
| VASP | r2scan+rvv10 (spin) | 500 | Cr6In4O16 | 11.052 | 22 | −336.90627 |  | 0.2644 |
| VASP | r2scan+rvv10 (spin) | 500 | Cr3In2O8 | 11.052 | 37 | −168.42604 |  | 0.0354 |
| VASP | r2scan+rvv10 (spin) | 500 | Cr6In4O16 | 11.052 | 22 | −336.79252 |  | 0.1189 |
| VASP | r2scan+rvv10 (spin) | 600 | Cr3In2O8 | 11.041 | 20 | −168.50972 | −0.026 | 0.0165 |
| VASP | r2scan+rvv10 (spin) | 600 | Cr6In4O16 | 11.032 | 12 | −337.03138 | −0.001 | 0.0331 |
| VASP | r2scan+rvv10 (spin) | 600 | Cr3In2O8 | 11.041 | 112 | −168.50982 | −0.020 | 0.0180 |
| VASP | r2scan+rvv10 (spin) | 600 | Cr6In4O16 | 11.032 | 64 | −337.03259 | −0.013 | 0.0286 |
| VASP | r2scan+rvv10 (spin, 4f in the core) | 500 | Er2H2O4 | 10.729 | 22 | −120.86675 |  | 0.1800 |
| VASP | r2scan+rvv10 (4f in the core) | 600 | Er2H2O4 | 10.479 | 14 | −120.89606 | −0.014 | 0.0047 |
| VASP | r2scan+rvv10 (4f in the core) | 600 | Er2H2O4 | 10.479 | 74 | −120.89672 | −0.005 | 0.0050 |
| VASP | r2scan+rvv10 (spin) | 500 | Cr4O6 | 9.773 | 13 | −125.14555 |  | 0.0436 |
| VASP | r2scan+rvv10 (spin) | 600 | Cr4O6 | 9.686 | 10 | −125.20748 | 0.102 | 0.0005 |
| VASP | r2scan+rvv10 | 500 | Cr4O6 | 9.686 | 13 | −117.00098 |  | 1.2994 |
| VASP | r2scan+rvv10 (spin) | 500 | Cr4O6 | 9.686 | 13 | −125.14691 |  | 0.0029 |
| VASP | r2scan+rvv10 (spin) | 500 | Cr4O6 | 9.686 | 13 | −125.13954 |  | 0.4577 |
| VASP | r2scan+rvv10 (spin) | 500 | Cr4O6 | 9.686 | 13 | −125.25606 |  | 0.2017 |
| VASP | r2scan+rvv10 (spin) | 500 | Cr4O6 | 9.686 | 13 | −125.39213 |  | 0.3998 |
| VASP | r2scan+rvv10 (spin) | 500 | Cr8O12 | 9.686 | 16 | −250.62409 |  | 0.5019 |
| VASP | r2scan+rvv10 (spin) | 600 | Cr4O6 | 9.569 | 10 | −125.51719 | 0.011 | 0.0075 |
| VASP | r2scan+rvv10 (spin) | 600 | Cr8O12 | 9.587 | 8 | −250.88161 | 0.010 | 0.0080 |
| VASP | r2scan+rvv10 (spin) | 500 | Cr2O4 | 9.461 | 24 | −69.47463 |  | 0.1283 |
| VASP | r2scan+rvv10 (spin) | 600 | Cr2O4 | 9.354 | 35 | −69.55399 | −0.038 | 0.0063 |
| VASP | r2scan+rvv10 | 500 | Cr2O4 | 9.354 | 54 | −67.06571 |  | 0.4992 |
| VASP | r2scan+rvv10 (spin) | 500 | Cr2O4 | 9.354 | 54 | −69.51106 |  | 0.0340 |
| VASP | r2scan+rvv10 (spin) | 500 | Cr2O4 | 9.354 | 54 | −69.06635 |  | 0.0327 |
| VASP | r2scan+rvv10 (spin) | 500 | Cr4O8 | 9.354 | 27 | −138.34040 |  | 0.5396 |
| VASP | r2scan+rvv10 (spin) | 500 | Cr2O4 | 9.354 | 54 | −69.50243 |  | 0.0241 |
| VASP | r2scan+rvv10 (spin) | 500 | Cr4O8 | 9.354 | 35 | −138.38246 |  | 0.1920 |
| VASP | r2scan+rvv10 (spin) | 500 | Cr2O4 | 9.354 | 56 | −69.50778 |  | 0.0486 |
| VASP | r2scan+rvv10 (spin) | 500 | Cr4O8 | 9.354 | 30 | −138.32632 |  | 0.5345 |
| VASP | r2scan+rvv10 (spin) | 500 | Cr2O4 | 10.674 | 48 | −68.79099 |  | 0.2786 |
| VASP | r2scan+rvv10 (spin) | 500 | Cr2O4 | 10.674 | 48 | −68.32617 |  | 0.6132 |
| VASP | r2scan+rvv10 (spin) | 500 | Cr4O8 | 10.674 | 26 | −136.86801 |  | 0.5655 |
| VASP | r2scan+rvv10 (spin) | 600 | Cr4O8 | 9.326 | 20 | −138.52358 | 0.124 | 0.0119 |
| VASP | r2scan+rvv10 (spin) | 600 | Cr2O4 | 9.354 | 144 | −69.55137 | −0.035 | 0.0465 |
| VASP | r2scan+rvv10 (spin) | 600 | Cr4O8 | 9.326 | 80 | −138.52582 | 0.091 | 0.0137 |
| VASP | r2scan+rvv10 (spin) | 500 | Cr2In6O12 | 12.264 | 6 | −276.27630 |  | 0.0436 |
| VASP | r2scan+rvv10 (spin) | 600 | Cr2In6O12 | 12.133 | 6 | −276.30995 | 0.011 | 0.0040 |
| VASP | r2scan+rvv10 | 500 | Cr2In6O12 | 12.133 | 6 | −270.52504 |  | 0.5712 |
| VASP | r2scan+rvv10 (spin) | 500 | Cr2In6O12 | 12.133 | 6 | −276.29149 |  | 0.0088 |
| VASP | r2scan+rvv10 (spin) | 500 | Cr2In6O12 | 12.133 | 6 | −276.29639 |  | 0.0067 |
| VASP | r2scan+rvv10 (spin) | 500 | Cr4In12O24 | 12.133 | 4 | −552.59695 |  | 0.0094 |
| VASP | r2scan+rvv10 (spin) | 500 | Cr2In6O12 | 12.133 | 6 | −276.29128 |  | 0.0082 |
| VASP | r2scan+rvv10 (spin) | 600 | Cr2In6O12 | 12.133 | 20 | −276.31642 | 0.016 | 0.0115 |
| VASP | r2scan+rvv10 (spin) | 500 | Cr2O4 | 9.441 | 15 | −69.49959 |  | 0.0066 |
| VASP | r2scan+rvv10 (spin) | 600 | Cr2O4 | 9.351 | 24 | −69.55397 | 0.070 | 0.0089 |
| VASP | r2scan+rvv10 | 500 | Cr2O4 | 9.351 | 36 | −67.06224 |  | 0.4784 |
| VASP | r2scan+rvv10 (spin) | 500 | Cr2O4 | 9.351 | 36 | −69.50834 |  | 0.0333 |
| VASP | r2scan+rvv10 (spin) | 500 | Cr2O4 | 9.351 | 36 | −69.07006 |  | 0.0233 |
| VASP | r2scan+rvv10 (spin) | 500 | Cr4O8 | 9.351 | 18 | −138.33702 |  | 0.5544 |
| VASP | r2scan+rvv10 (spin) | 500 | Cr2O4 | 9.351 | 36 | −69.50260 |  | 0.0087 |
| VASP | r2scan+rvv10 (spin) | 500 | Cr4O8 | 9.351 | 28 | −138.38333 |  | 0.1787 |
| VASP | r2scan+rvv10 (spin) | 500 | Cr4O8 | 9.351 | 20 | −138.32241 |  | 0.5362 |
| VASP | r2scan+rvv10 (spin) | 500 | Cr2O4 | 10.671 | 33 | −68.79477 |  | 0.2730 |
| VASP | r2scan+rvv10 (spin) | 500 | Cr2O4 | 10.671 | 33 | −68.33126 |  | 0.6328 |
| VASP | r2scan+rvv10 (spin) | 500 | Cr4O8 | 10.671 | 18 | −136.87305 |  | 0.5643 |
| VASP | r2scan+rvv10 (spin) | 600 | Cr2O4 | 9.351 | 90 | −69.55148 | 0.059 | 0.0321 |
